# Thermal conductivity of the lattice: BaMgZnCd2O5, polymorph S67

The nominal charges in BaMgZnCd2O5 are Ba +2, Mg +2, Zn +2, Cd +2 and O -2.

Thermal conductivity of the lattice of polymorph S67, from three-phonon and isotope scattering in the learned potential (phono3py, relaxation times, with the terms between branches)
| T (K) | Mean over directions (W/(m K)) | Share from coherence between branches |
| --- | --- | --- |
| 100 | 10.6 | 3% |
| 200 | 4.92 | 12% |
| 300 | 3.51 | 20% |
| 600 | 2.16 | 36% |
| 900 | 1.69 | 45% |

At 300 K, in W/(m K)
| Mean | Error bar | Along a | Along b | Along c | Mean with 30 nm grains |
| --- | --- | --- | --- | --- | --- |
| 4 | ±3 | 2.99 | 3.03 | 4.50 | 2.09 |

Sources of the error bar of S67, added in quadrature
| Source | Arithmetic | Change (W/(m K)) |
| --- | --- | --- |
| Mesh, carried on to an endless one | (3.508 − 2.181)/(∛(105/30) − 1) | 2.560 |
| Range of the constants | 2.150 − 2.181 | −0.031 |

Diffusivity κ/C and effusivity √(κC) of S67, from the mean conductivity and the harmonic heat capacity
| T (K) | κ (W/(m K)) | C (MJ/(m³ K)) | Diffusivity (mm²/s) | Effusivity (W √s/(m² K)) |
| --- | --- | --- | --- | --- |
| 100 | 10.6 | 1.31 | 8.08 | 3730 |
| 300 | 3.51 | 2.59 | 1.35 | 3010 |
| 600 | 2.16 | 2.93 | 0.737 | 2510 |

The modes of S67 at 300 K, with medians weighted by the heat carried as particles
| Median frequency (THz) | Speed (km/s) | Lifetime (ps) | Mean free path (nm) |
| --- | --- | --- | --- |
| 1.5 | 2.33 | 11 | 23 |

Anharmonicity of S67
| T (K) | Width ÷ frequency, capped at 100%, mean by heat capacity | Heat capacity in overdamped modes | Anharmonic share of the rms force |
| --- | --- | --- | --- |
| 100 | 1.2% | 0.0% | 19% |
| 300 | 4.6% | 0.0% | 29% |
| 600 | 9.3% | 0.0% | 44% |

Limits and warnings
The bar is the mean's alone, and covers the mesh and the range of the third-order constants, but those constants weren't tested against DFT for S67. It doesn't cover the harmonic supercell's size, four-phonon scattering, the shift of frequencies with temperature or defects, which may matter more.
Along the cell's longest repeat S67 conducts 4.50 W/(m K) at 300 K on the main mesh, and 0.624 on the coarser one. The main mesh is fine along that line and coarse across it, which can overstate the sound waves that run that way. So that value and the anisotropy aren't converged.
In S67 a coarser mesh changes the value at 300 K by −38%, so it isn't converged to better than that.
In S67 a single mode and its images carry 15% of the particle part, which a finer mesh may change.
With the force constants interpolated between the supercell's own wave vectors, S67 has imaginary modes down to 0.56i THz, which are left out of any sum that meets them. At Γ, where nothing is interpolated, the lowest is 0.56i THz. So the structure may distort when cold, and values that hang on the lowest modes are unsure.
In S67 44% of the rms force at 600 K isn't harmonic, so its values at that temperature and above are rough.
No separate long-range electric term is added to the phonons, so the splitting of longitudinal from transverse optical modes is missing at Γ and rough near it.
The values are for a perfect crystal, and assume that the phase survives at each temperature.

Wall time and hardware
The test of anharmonicity, the third-order constants and phono3py's three runs, in the learned potential, for S67 (60 atoms in the cell): 3,483 s on one H100 and 20 CPU cores, both shared with up to five other calculations.
